# The study of a defect in HSE06 for S1: Na5SbO

Its self-consistent runs, the preliminary ones and those for corrections included. Energies and band edges depend on the cutoff and k-points, and different programs and functionals share no zero. A gap that is reported also takes in k-points off these meshes
| Program | Functional | Cutoff (eV) | Cell | Å³/atom | k-points | Energy (eV) | Band edges on its mesh (eV) | Pressure (GPa) | Largest force (eV/Å) |
| --- | --- | --- | --- | --- | --- | --- | --- | --- | --- |
| Our DFT code | r2scan+rvv10 | 500 | Na20Sb4O4 | 21.218 | 8 | −58040.26262 | 4.0935 5.4451 | 0.156 | 0.0263 |
| Our DFT code | r2scan+rvv10 | 500 | Na20Sb4O4 | 21.327 | 8 | −58040.27099 | 4.0509 5.3952 | 0.001 | 0.0063 |
| Our DFT code | r2scan+rvv10 | 500 | Na20Sb4O4 | 21.327 | 22 | −58040.27802 | 4.0499 5.3948 | 0.005 | 0.0061 |
| Our DFT code | r2scan (the frozen core as stored) | 500 | Na20Sb4O4 | 21.327 | 8 | −58057.98421 | 4.0734 5.4518 | 0.387 | 0.0066 |
| Our DFT code | r2scan (the frozen core as stored) | 500 | Na20Sb4O4 | 21.327 | 22 | −58057.99091 | 4.0725 5.4514 | 0.391 | 0.0066 |
| Our DFT code | r2scan (the frozen core as stored) | 500 | Na20Sb4O4 | 21.327 | 22 | −58057.99091 | 4.0725 5.4514 |  |  |
| Our DFT code | hse06 (the frozen core as stored) | 500 | Na20Sb4O4 | 21.327 | 6 | −57966.96697 | 3.8461 5.3072 |  |  |
| Our DFT code | r2scan (the frozen core as stored) | 500 | Na20Sb4O4 | 21.327 | 16 | −58057.98980 | 4.0726 5.4515 | 0.390 | 0.0065 |
| VASP | r2scan | 420 | Na20Sb4O4 | 21.327 | 16 | −223.58425 |  | −0.239 | 0.0337 |
| VASP | r2scan+rvv10 | 420 | Na20Sb4O4 | 21.327 | 16 | −216.66300 |  | −0.625 | 0.0356 |
| Our DFT code | r2scan | 500 | Na20Sb4O4 | 21.327 | 8 | −58057.98404 | 4.0733 5.4522 | 0.390 | 0.0069 |
| Our DFT code | r2scan | 500 | Na20Sb4O4 | 21.327 | 22 | −58057.99074 | 4.0724 5.4518 | 0.393 | 0.0068 |
| Our DFT code | r2scan | 500 | Na20Sb4O4 | 21.327 | 8 | −58057.98404 | 4.0733 5.4522 |  |  |
| Our DFT code | r2scan | 500 | Na20Sb4O4 | 21.327 | 20 | −58057.98962 | 4.0726 5.4519 |  |  |

Its other runs
| Program | Run | Functional | Cutoff or basis | Atoms | k-mesh | Charge | Energy (eV) | Levels round the gap (eV) |
| --- | --- | --- | --- | --- | --- | --- | --- | --- |
| VASP | supercell | pbesol | 300 eV | 112 | one point |  | −356.13918 | 1.937 1.988 3.660 3.860 |
| VASP | supercell | pbesol | 300 eV | 111 | one point | -1 | −351.46265 | 1.894 1.952 3.611 3.827 |
| VASP | supercell | pbesol | 300 eV | 111 | one point | -1 | −351.46353 | 1.895 1.951 3.612 3.829 |
| VASP | supercell | pbesol | 300 eV | 111 | one point | -1 | −351.46464 | 1.897 1.950 3.614 3.827 |
| VASP | supercell | pbesol | 300 eV | 111 | one point | -1 | −351.11107 | 1.907 1.948 3.606 3.812 |
| VASP | supercell | pbesol | 300 eV | 111 | one point | -1 | −351.46415 | 1.902 1.948 3.616 3.815 |
| VASP | supercell | pbesol | 300 eV | 111 | one point | -1 | −351.46390 | 1.900 1.948 3.617 3.814 |
| VASP | supercell | pbesol | 300 eV | 111 | one point | -1 | −351.46249 | 1.899 1.948 3.618 3.815 |
| VASP | supercell | pbesol | 300 eV | 111 | one point | +1 | −355.30859 | 1.841 1.876 1.903 3.632 |
| VASP | supercell | pbesol | 300 eV | 111 | one point |  | −353.41327 | 1.881 1.896 3.621 3.818; 1.864 1.900 1.951 3.628 |
| VASP | supercell | pbesol | 300 eV | 111 | one point |  | −353.41172 | 1.880 1.895 3.622 3.818; 1.863 1.899 1.950 3.628 |
| VASP | supercell | r2scan+rvv10 | 420 eV | 112 | one point |  | −866.69235 | 1.460 1.509 3.675 3.852 |
| VASP | supercell | r2scan+rvv10 | 420 eV | 111 | one point | -1 | −860.38049 | 1.434 1.479 3.637 3.803 |
| VASP | supercell distorted for a carrier | pbesol | 300 eV | 111 | one point | -1 | −351.02525 | 1.956 2.015 3.600 3.796 |
| VASP | supercell distorted for a carrier | r2scan+rvv10 | 420 eV | 111 | one point | -1 | −859.91933 | 1.496 1.554 3.614 3.771 |
| VASP | supercell | pbesol | 300 eV | 111 | one point | -1 | −351.46558 | 1.900 1.948 3.618 3.816 |
| VASP | supercell | hse06 | 420 eV | 111 | one point | -1 | −392.27639 | 1.188 1.236 3.580 3.781 |
| VASP | supercell | hse06 | 420 eV | 112 | one point |  | −396.55976 | 1.218 1.267 3.618 3.819 |
| VASP | supercell | hse06 | 420 eV | 111 | one point |  | −393.58383 | 1.150 1.157 3.584 3.781; 1.161 1.190 1.362 3.585 |
